# Tests for magnetic moments: Hg3Bi5Cl28

The nominal charges in Hg3Bi5Cl28 are Hg +1, Bi +5 and Cl -1.

Our DFT code, spin-polarised r²SCAN, polymorph F1 (state F1-1), seeded moments: parallel (some lines and columns)
Crystal: 36 atoms, lattice volume = 996.488 Å³
Starting moments: Σ|m| = 0.44 μB on 2 of 36 sites
SCF iter   1: F=-133893.837710 eV  dr2=2.23e1  M=0.302 μB ∫|m|=0.366 μB
SCF iter   2: F=-133898.330827 eV  dr2=1.37e1  M=0.726 μB ∫|m|=0.767 μB
SCF iter   8: F=-133906.393962 eV  dr2=1.73e-2  M=1.000 μB ∫|m|=1.152 μB
SCF iter  15: F=-133906.398976 eV  dr2=5.56e-7  M=1.000 μB ∫|m|=1.150 μB
SCF converged after 15 iterations
Magnetization: 1.0000 μB (166.0000 up, 165.0000 down)
Absolute magnetization: 1.1490 μB (∫|ρ↑−ρ↓|, with the PAW one-centre terms)
E sigma→0 (E₀):  -133906.398976 eV

Our DFT code, spin-polarised r²SCAN, polymorph F2 (state F2-1), seeded moments: parallel (some lines and columns)
Crystal: 36 atoms, lattice volume = 984.014 Å³
Starting moments: Σ|m| = 0.5 μB on 2 of 36 sites
SCF iter   1: F=-133895.809853 eV  dr2=1.92e1  M=0.639 μB ∫|m|=0.735 μB
SCF iter   2: F=-133901.360655 eV  dr2=9.99e0  M=1.000 μB ∫|m|=1.050 μB
SCF iter   9: F=-133906.349121 eV  dr2=2.89e-4  M=1.000 μB ∫|m|=1.178 μB
SCF iter  16: F=-133906.349297 eV  dr2=2.74e-7  M=1.000 μB ∫|m|=1.178 μB
SCF converged after 16 iterations
Magnetization: 1.0000 μB (166.0000 up, 165.0000 down)
Absolute magnetization: 1.1769 μB (∫|ρ↑−ρ↓|, with the PAW one-centre terms)
E sigma→0 (E₀):  -133906.349297 eV

Our DFT code, spin-polarised r²SCAN, polymorph F3 (state F3-1), seeded moments: parallel (some lines and columns)
Crystal: 36 atoms, lattice volume = 981.992 Å³
Starting moments: Σ|m| = 0.5 μB on 2 of 36 sites
SCF iter   1: F=-133892.481646 eV  dr2=2.37e1  M=0.024 μB ∫|m|=0.113 μB
SCF iter   2: F=-133901.768378 eV  dr2=1.02e1  M=0.956 μB ∫|m|=0.979 μB
SCF iter   7: F=-133906.264849 eV  dr2=8.79e-3  M=1.000 μB ∫|m|=1.160 μB
SCF iter  13: F=-133906.269514 eV  dr2=1.30e-6  M=1.000 μB ∫|m|=1.159 μB
SCF converged after 13 iterations
Magnetization: 1.0000 μB (166.0000 up, 165.0000 down)
Absolute magnetization: 1.1583 μB (∫|ρ↑−ρ↓|, with the PAW one-centre terms)
E sigma→0 (E₀):  -133906.269514 eV

Our DFT code, spin-polarised r²SCAN, polymorph S31, seeded moments: parallel (some lines and columns)
Crystal: 36 atoms, lattice volume = 997.832 Å³
Starting moments: Σ|m| = 0.51 μB on 2 of 36 sites
SCF iter   1: F=-133886.840852 eV  dr2=3.08e1  M=0.037 μB ∫|m|=0.147 μB
SCF iter   2: F=-133894.312389 eV  dr2=1.81e1  M=0.100 μB ∫|m|=0.189 μB
SCF iter  11: F=-133906.364276 eV  dr2=4.10e-3  M=1.000 μB ∫|m|=1.135 μB
SCF iter  20: F=-133906.369272 eV  dr2=3.29e-7  M=1.000 μB ∫|m|=1.144 μB
SCF converged after 20 iterations
Magnetization: 1.0000 μB (166.0000 up, 165.0000 down)
Absolute magnetization: 1.1430 μB (∫|ρ↑−ρ↓|, with the PAW one-centre terms)
E sigma→0 (E₀):  -133906.369272 eV

Our DFT code, spin-polarised r²SCAN, polymorph S34, seeded moments: parallel (some lines and columns)
Crystal: 36 atoms, lattice volume = 983.731 Å³
Starting moments: Σ|m| = 0.52 μB on 2 of 36 sites
SCF iter   1: F=-133891.718831 eV  dr2=2.38e1  M=0.005 μB ∫|m|=0.230 μB
SCF iter   2: F=-133903.216251 eV  dr2=7.34e0  M=0.997 μB ∫|m|=1.041 μB
SCF iter   8: F=-133906.285576 eV  dr2=1.46e-4  M=1.000 μB ∫|m|=1.151 μB
SCF iter  15: F=-133906.285716 eV  dr2=2.89e-7  M=1.000 μB ∫|m|=1.155 μB
SCF converged after 15 iterations
Magnetization: 1.0000 μB (166.0000 up, 165.0000 down)
Absolute magnetization: 1.1537 μB (∫|ρ↑−ρ↓|, with the PAW one-centre terms)
E sigma→0 (E₀):  -133906.285716 eV

Our DFT code, spin-polarised r²SCAN, polymorph S486, seeded moments: parallel (some lines and columns)
Crystal: 36 atoms, lattice volume = 1014.078 Å³
Starting moments: Σ|m| = 0.13 μB on 1 of 36 sites
SCF iter   1: F=-133891.540688 eV  dr2=2.65e1  M=0.000 μB ∫|m|=0.016 μB
SCF iter   2: F=-133897.730289 eV  dr2=1.54e1  M=0.001 μB ∫|m|=0.014 μB
SCF iter  13: F=-133906.273363 eV  dr2=1.69e-3  M=0.545 μB ∫|m|=0.576 μB
SCF iter  25: F=-133906.290152 eV  dr2=7.23e-8  M=0.983 μB ∫|m|=1.127 μB
SCF converged after 25 iterations
Magnetization: 0.9829 μB (165.9914 up, 165.0086 down)
Absolute magnetization: 1.1219 μB (∫|ρ↑−ρ↓|, with the PAW one-centre terms)
E sigma→0 (E₀):  -133906.288506 eV

Our DFT code, spin-polarised r²SCAN, polymorph S486, seeded moments: opposed 1 (some lines and columns)
Crystal: 72 atoms, lattice volume = 2028.157 Å³
Starting moments: Σ|m| = 0.26 μB on 2 of 72 sites
SCF iter   1: F=-267782.961519 eV  dr2=5.31e1  M=0.000 μB ∫|m|=0.031 μB
SCF iter   2: F=-267795.453235 eV  dr2=3.09e1  M=0.000 μB ∫|m|=0.028 μB
SCF iter  11: F=-267812.561828 eV  dr2=2.47e-2  M=0.000 μB ∫|m|=1.808 μB
SCF iter  21: F=-267812.584355 eV  dr2=9.08e-8  M=0.000 μB ∫|m|=2.136 μB
SCF converged after 21 iterations
Magnetization: 0.0000 μB (331.0000 up, 331.0000 down)
Absolute magnetization: 2.1250 μB (∫|ρ↑−ρ↓|, with the PAW one-centre terms)
E sigma→0 (E₀):  -267812.582453 eV

Our DFT code, spin-polarised r²SCAN, polymorph S486, seeded moments: opposed 2 (some lines and columns)
Crystal: 72 atoms, lattice volume = 2028.157 Å³
Starting moments: Σ|m| = 0.26 μB on 2 of 72 sites
SCF iter   1: F=-267782.961519 eV  dr2=5.31e1  M=-0.000 μB ∫|m|=0.031 μB
SCF iter   2: F=-267795.453235 eV  dr2=3.09e1  M=-0.000 μB ∫|m|=0.028 μB
SCF iter  11: F=-267812.561825 eV  dr2=2.47e-2  M=-0.000 μB ∫|m|=1.808 μB
SCF iter  21: F=-267812.584355 eV  dr2=8.99e-8  M=-0.000 μB ∫|m|=2.136 μB
SCF converged after 21 iterations
Magnetization: -0.0000 μB (331.0000 up, 331.0000 down)
Absolute magnetization: 2.1250 μB (∫|ρ↑−ρ↓|, with the PAW one-centre terms)
E sigma→0 (E₀):  -267812.582453 eV

Our DFT code, spin-polarised r²SCAN, polymorph S489, seeded moments: parallel (some lines and columns)
Crystal: 36 atoms, lattice volume = 1018.572 Å³
Starting moments: Σ|m| = 0.51 μB on 2 of 36 sites
SCF iter   1: F=-133891.027199 eV  dr2=2.58e1  M=0.106 μB ∫|m|=0.199 μB
SCF iter   2: F=-133900.657052 eV  dr2=1.17e1  M=0.969 μB ∫|m|=0.996 μB
SCF iter   7: F=-133906.213609 eV  dr2=3.78e-3  M=1.000 μB ∫|m|=1.150 μB
SCF iter  13: F=-133906.216837 eV  dr2=1.01e-6  M=1.000 μB ∫|m|=1.149 μB
SCF converged after 13 iterations
Magnetization: 1.0000 μB (166.0000 up, 165.0000 down)
Absolute magnetization: 1.1475 μB (∫|ρ↑−ρ↓|, with the PAW one-centre terms)
E sigma→0 (E₀):  -133906.216837 eV

Our DFT code, spin-polarised r²SCAN, polymorph S60, seeded moments: parallel (some lines and columns)
Crystal: 36 atoms, lattice volume = 998.479 Å³
Starting moments: Σ|m| = 0.52 μB on 2 of 36 sites
SCF iter   1: F=-133886.421686 eV  dr2=3.13e1  M=0.048 μB ∫|m|=0.165 μB
SCF iter   2: F=-133893.783975 eV  dr2=1.89e1  M=0.136 μB ∫|m|=0.223 μB
SCF iter  11: F=-133906.284590 eV  dr2=7.61e-3  M=1.000 μB ∫|m|=1.137 μB
SCF iter  20: F=-133906.291002 eV  dr2=2.68e-7  M=1.000 μB ∫|m|=1.145 μB
SCF converged after 20 iterations
Magnetization: 1.0000 μB (166.0000 up, 165.0000 down)
Absolute magnetization: 1.1451 μB (∫|ρ↑−ρ↓|, with the PAW one-centre terms)
E sigma→0 (E₀):  -133906.291002 eV

Our DFT code, spin-polarised r²SCAN, polymorph S61, seeded moments: parallel (some lines and columns)
Crystal: 36 atoms, lattice volume = 1010.736 Å³
Starting moments: Σ|m| = 0.52 μB on 2 of 36 sites
SCF iter   1: F=-133873.170430 eV  dr2=4.48e1  M=0.164 μB ∫|m|=0.419 μB
SCF iter   2: F=-133896.384531 eV  dr2=1.66e1  M=0.826 μB ∫|m|=0.856 μB
SCF iter   9: F=-133906.320771 eV  dr2=2.32e-2  M=1.000 μB ∫|m|=1.157 μB
SCF iter  17: F=-133906.333236 eV  dr2=9.16e-7  M=1.000 μB ∫|m|=1.156 μB
SCF converged after 17 iterations
Magnetization: 1.0000 μB (166.0000 up, 165.0000 down)
Absolute magnetization: 1.1551 μB (∫|ρ↑−ρ↓|, with the PAW one-centre terms)
E sigma→0 (E₀):  -133906.333236 eV

Our DFT code, spin-polarised r²SCAN, polymorph S707, seeded moments: parallel (some lines and columns)
Crystal: 36 atoms, lattice volume = 1006.762 Å³
Starting moments: Σ|m| = 0.11 μB on 1 of 36 sites
SCF iter   1: F=-133891.990112 eV  dr2=2.59e1  M=0.001 μB ∫|m|=0.014 μB
SCF iter   2: F=-133897.891370 eV  dr2=1.51e1  M=0.001 μB ∫|m|=0.012 μB
SCF iter  15: F=-133906.210280 eV  dr2=1.57e-3  M=0.566 μB ∫|m|=0.605 μB
SCF iter  28: F=-133906.219169 eV  dr2=2.22e-8  M=0.923 μB ∫|m|=1.057 μB
SCF converged after 28 iterations
Magnetization: 0.9233 μB (165.9616 up, 165.0384 down)
Absolute magnetization: 1.0521 μB (∫|ρ↑−ρ↓|, with the PAW one-centre terms)
E sigma→0 (E₀):  -133906.216685 eV

Our DFT code, spin-polarised r²SCAN, polymorph S707, seeded moments: opposed 1 (some lines and columns)
Crystal: 72 atoms, lattice volume = 2013.524 Å³
Starting moments: Σ|m| = 0.22 μB on 2 of 72 sites
SCF iter   1: F=-267783.884057 eV  dr2=5.19e1  M=0.000 μB ∫|m|=0.030 μB
SCF iter   2: F=-267795.782591 eV  dr2=3.03e1  M=0.000 μB ∫|m|=0.024 μB
SCF iter  13: F=-267812.423824 eV  dr2=6.86e-3  M=0.000 μB ∫|m|=1.508 μB
SCF iter  24: F=-267812.439776 eV  dr2=4.11e-8  M=0.000 μB ∫|m|=2.066 μB
SCF converged after 24 iterations
Magnetization: 0.0000 μB (331.0000 up, 331.0000 down)
Absolute magnetization: 2.0550 μB (∫|ρ↑−ρ↓|, with the PAW one-centre terms)
E sigma→0 (E₀):  -267812.437346 eV

Our DFT code, spin-polarised r²SCAN, polymorph S707, seeded moments: opposed 2 (some lines and columns)
Crystal: 72 atoms, lattice volume = 2013.524 Å³
Starting moments: Σ|m| = 0.22 μB on 2 of 72 sites
SCF iter   1: F=-267783.884116 eV  dr2=5.19e1  M=0.000 μB ∫|m|=0.031 μB
SCF iter   2: F=-267795.782628 eV  dr2=3.03e1  M=0.000 μB ∫|m|=0.026 μB
SCF iter  13: F=-267812.424106 eV  dr2=7.25e-3  M=0.000 μB ∫|m|=1.527 μB
SCF iter  24: F=-267812.439776 eV  dr2=4.16e-8  M=0.000 μB ∫|m|=2.066 μB
SCF converged after 24 iterations
Magnetization: 0.0000 μB (331.0000 up, 331.0000 down)
Absolute magnetization: 2.0550 μB (∫|ρ↑−ρ↓|, with the PAW one-centre terms)
E sigma→0 (E₀):  -267812.437346 eV

Fixed total moments in r²SCAN, polymorph S707. The parallel start kept small moments, so its end isn't the state with M = 0
M (μB a cell)  E (eV)         above that end (meV a cell)
0.9            -133906.21621  0.47
1.8            -133905.05923  1157.46
3.6            -133902.72058  3496.11
7.2            -133897.91842  8298.27
14.4           -133884.37515  21841.54

Our DFT code, spin-polarised r²SCAN, polymorph S72, seeded moments: parallel (some lines and columns)
Crystal: 36 atoms, lattice volume = 1012.330 Å³
Starting moments: Σ|m| = 0.43 μB on 3 of 36 sites
SCF iter   1: F=-133886.422906 eV  dr2=3.21e1  M=0.034 μB ∫|m|=0.081 μB
SCF iter   2: F=-133893.858114 eV  dr2=1.98e1  M=0.079 μB ∫|m|=0.113 μB
SCF iter  11: F=-133906.353173 eV  dr2=2.09e-2  M=1.000 μB ∫|m|=1.168 μB
SCF iter  20: F=-133906.364701 eV  dr2=1.48e-7  M=1.000 μB ∫|m|=1.166 μB
SCF converged after 20 iterations
Magnetization: 1.0000 μB (166.0000 up, 165.0000 down)
Absolute magnetization: 1.1617 μB (∫|ρ↑−ρ↓|, with the PAW one-centre terms)
E sigma→0 (E₀):  -133906.364701 eV

Our DFT code, spin-polarised r²SCAN, polymorph S862, seeded moments: parallel (some lines and columns)
Crystal: 36 atoms, lattice volume = 1033.277 Å³
Starting moments: Σ|m| = 0.53 μB on 2 of 36 sites
SCF iter   1: F=-133890.471196 eV  dr2=2.61e1  M=0.002 μB ∫|m|=0.113 μB
SCF iter   2: F=-133901.337547 eV  dr2=1.08e1  M=0.986 μB ∫|m|=1.013 μB
SCF iter   9: F=-133906.297391 eV  dr2=4.90e-4  M=1.000 μB ∫|m|=1.155 μB
SCF iter  17: F=-133906.299496 eV  dr2=1.11e-7  M=1.000 μB ∫|m|=1.160 μB
SCF converged after 17 iterations
Magnetization: 1.0000 μB (166.0000 up, 165.0000 down)
Absolute magnetization: 1.1596 μB (∫|ρ↑−ρ↓|, with the PAW one-centre terms)
E sigma→0 (E₀):  -133906.299496 eV

Our DFT code, spin-polarised r²SCAN, polymorph S94 (state S64), seeded moments: parallel (some lines and columns)
Crystal: 36 atoms, lattice volume = 992.003 Å³
Starting moments: Σ|m| = 0.51 μB on 2 of 36 sites
SCF iter   1: F=-133858.333130 eV  dr2=6.10e1  M=0.054 μB ∫|m|=0.140 μB
SCF iter   2: F=-133903.690400 eV  dr2=6.76e0  M=0.774 μB ∫|m|=0.792 μB
SCF iter   8: F=-133906.298717 eV  dr2=3.13e-3  M=1.000 μB ∫|m|=1.134 μB
SCF iter  15: F=-133906.300727 eV  dr2=5.93e-7  M=1.000 μB ∫|m|=1.133 μB
SCF converged after 15 iterations
Magnetization: 1.0000 μB (166.0000 up, 165.0000 down)
Absolute magnetization: 1.1329 μB (∫|ρ↑−ρ↓|, with the PAW one-centre terms)
E sigma→0 (E₀):  -133906.300727 eV
